# Excerpts of the magnetic runs: Cs2SrRhCl7

The nominal charges in Cs2SrRhCl7 are Cs +1, Sr +2, Rh +3 and Cl -1.

Starting structure, polymorph F1 (state F1-1), as r²SCAN+rVV10 relaxed it
atoms  volume (Å³ an atom)
44     29.754

Our DFT code, linear response in r²SCAN+U, polymorph F1, in a first state, with U in = Rh 4.0 eV, cell repeated 1×1×1
Crystal: 44 atoms, lattice volume = 1309.195 Å³
Rh (atom 32 and its equivalents): n₀ = 7.8033, χ₀ = -0.2815 eV⁻¹, χ = -0.1322 eV⁻¹, U = 4.011 eV
Rh (atom 33 and its equivalents): n₀ = 7.5696, χ₀ = -0.2647 eV⁻¹, χ = -0.1369 eV⁻¹, U = 3.526 eV

U by element, polymorph F1. The U used comes from the state before the last search, as the mean over that element's sites, and the last column is how far it moves when recalculated in that search's lowest state
element  U used (eV)  from             change (eV)
Rh       3.77         linear response  no usable value

Occupation-matrix control in r²SCAN+U, polymorph F1, Rh with 6 electrons: 9 of 9 starts converged (the shell has 5 high-spin fillings), and the lowest 9 are listed
start                         above lowest (eV an ion)  gap (eV)  moments (μB)
↑ xz yz xy, ↓ xz yz xy        0.0000                    2.79      Rh |m| 0.00 to 0.00
↑ xz yz x2-y2 xy, ↓ xz yz     0.7571                    0.65      Rh |m| 0.00 to 1.44
↑ xz yz x2-y2, ↓ xz yz x2-y2  0.7571                    0.65      Rh |m| 0.00 to 1.44
↑ xz yz x2-y2 xy, ↓ xz xy     0.7580                    0.57      Cl |m| 0.00 to 0.13 Rh |m| 0.00 to 1.43
↑ z2 xz yz x2-y2 xy, ↓ xz     0.7835                    0.46      Rh |m| 0.01 to 1.45
↑ z2 xz yz x2-y2 xy, ↓ yz     0.7835                    0.45      Rh |m| 0.01 to 1.45
↑ z2 xz yz x2-y2 xy, ↓ x2-y2  0.8297                    0.05      Rh |m| 0.01 to 1.47
↑ z2 xz yz x2-y2 xy, ↓ z2     1.5392                    0.45      Rh |m| 1.45 to 1.45
↑ z2 xz yz x2-y2 xy, ↓ xy     1.5401                    0.44      Cl |m| 0.00 to 0.13 Rh |m| 1.44 to 1.45

Our DFT code, U-ramping in r²SCAN+U, polymorph F1 (some columns)
ramp step   1: up U = 0.0000 eV  F+E_penalty+E_count = -115794.18864604 eV  (n_scf = 23, accepted)
ramp step   2: up U = 0.2500 eV  F+E_penalty+E_count = -115793.66424628 eV  (n_scf = 8, accepted)
ramp step   3: up U = 0.5000 eV  F+E_penalty+E_count = -115793.14043784 eV  (n_scf = 8, accepted)
ramp step   4: up U = 1.0000 eV  F+E_penalty+E_count = -115792.09453825 eV  (n_scf = 8, accepted)
ramp step   5: up U = 1.5000 eV  F+E_penalty+E_count = -115791.05084247 eV  (n_scf = 8, accepted)
ramp step   6: up U = 2.2500 eV  F+E_penalty+E_count = -115789.48923175 eV  (n_scf = 9, accepted)
ramp step   7: up U = 3.0000 eV  F+E_penalty+E_count = -115787.93210673 eV  (n_scf = 9, accepted)
ramp step   8: up U = 3.7500 eV  F+E_penalty+E_count = -115786.37924682 eV  (n_scf = 9, accepted)
ramp step   9: up U = 3.7700 eV  F+E_penalty+E_count = -115786.33789386 eV  (n_scf = 5, accepted)

The routes to the ground state at that U, polymorph F1. Each is named for its start, which the run is free to leave. The fillings tried have the nominal charge's count of electrons, or one within an electron of it. Where none of them beat the state that the search began with, an element's lowest filling is that state's
route                          E (eV)         gap (eV)  moments (μB)
lowest of all                  -115786.33789  2.786     Rh +0.00,-0.00,-0.00,+0.00
each element's lowest filling  -115786.33789  2.786     Rh -0.00,-0.00,-0.00,-0.00
Our code's search              -115786.33789  2.786     Rh +0.00,+0.00,+0.00,+0.00
U-ramping                      -115786.33789  2.786     Rh -0.00,-0.00,-0.00,-0.00

Starting structure, polymorph S1 (state F3-1), as r²SCAN+rVV10 relaxed it
atoms  volume (Å³ an atom)
22     29.054

Our DFT code, linear response in r²SCAN+U, polymorph S1, in a first state, with U in = Rh 4.0 eV, cell repeated 1×1×1
Crystal: 22 atoms, lattice volume = 639.197 Å³
Rh (atom 16 and its equivalents): n₀ = 7.6021, χ₀ = -0.3364 eV⁻¹, χ = -0.1356 eV⁻¹, U = 4.368 eV



Occupation-matrix control in r²SCAN+U, polymorph S1, Rh with 6 electrons: 9 of 9 starts converged (the shell has 5 high-spin fillings), and the lowest 9 are listed
start                         above lowest (eV an ion)  gap (eV)  moments (μB)
↑ z2 xz yz xy, ↓ xz yz        0.0000                    2.96      Rh +0.00,+0.00
↑ xz yz xy, ↓ xz yz xy        0.0000                    2.96      Rh +0.00,+0.00
↑ z2 xz yz, ↓ z2 xz yz        0.0000                    2.96      Rh +0.00,+0.00
↑ z2 xz yz xy, ↓ xz xy        1.5323                    0.38      Rh +1.49,+1.49
↑ z2 xz yz x2-y2 xy, ↓ x2-y2  2.8640                    0.37      Cl |m| 0.00 to 0.17 Rh +2.48,+2.48
↑ z2 xz yz x2-y2 xy, ↓ xy     2.8760                    0.31      Cl |m| 0.00 to 0.22 Rh +2.49,+2.49
↑ z2 xz yz x2-y2 xy, ↓ z2     2.8760                    0.31      Cl |m| 0.00 to 0.22 Rh +2.49,+2.49
↑ z2 xz yz x2-y2 xy, ↓ yz     2.9033                    0.44      Cl |m| 0.00 to 0.18 Rh +2.49,+2.49
↑ z2 xz yz x2-y2 xy, ↓ xz     2.9056                    0.44      Cl |m| 0.00 to 0.18 Rh +2.49,+2.49

Our DFT code, U-ramping in r²SCAN+U, polymorph S1 (some columns)
ramp step   1: up U = 0.0000 eV  F+E_penalty+E_count = -57897.01715507 eV  (n_scf = 20, accepted)
ramp step   2: up U = 0.2500 eV  F+E_penalty+E_count = -57896.75490154 eV  (n_scf = 7, accepted)
ramp step   3: up U = 0.5000 eV  F+E_penalty+E_count = -57896.49294130 eV  (n_scf = 7, accepted)
ramp step   4: up U = 1.0000 eV  F+E_penalty+E_count = -57895.96987118 eV  (n_scf = 8, accepted)
ramp step   5: up U = 1.5000 eV  F+E_penalty+E_count = -57895.44789016 eV  (n_scf = 8, accepted)
ramp step   6: up U = 2.2500 eV  F+E_penalty+E_count = -57894.66685725 eV  (n_scf = 9, accepted)
ramp step   7: up U = 3.0000 eV  F+E_penalty+E_count = -57893.88802906 eV  (n_scf = 9, accepted)
ramp step   8: up U = 3.7500 eV  F+E_penalty+E_count = -57893.11129026 eV  (n_scf = 8, accepted)
ramp step   9: up U = 4.3700 eV  F+E_penalty+E_count = -57892.47069554 eV  (n_scf = 8, accepted)

The routes to the ground state at that U, polymorph S1. Each is named for its start, which the run is free to leave. The fillings tried have the nominal charge's count of electrons, or one within an electron of it. Where none of them beat the state that the search began with, an element's lowest filling is that state's
route                          E (eV)        gap (eV)  moments (μB)
lowest of all                  -57892.4707   2.958     Rh -0.00,-0.00
each element's lowest filling  -57892.47069  2.958     Rh +0.00,+0.00
Our code's search              -57892.4707   2.958     Rh +0.00,+0.00
U-ramping                      -57892.4707   2.958     Rh -0.00,-0.00

Starting structure, polymorph S7, as r²SCAN+rVV10 relaxed it
atoms  volume (Å³ an atom)
44     29.415

Our DFT code, linear response in r²SCAN+U, polymorph S7, in a first state, with U in = Rh 4.0 eV, cell repeated 1×1×1
Crystal: 44 atoms, lattice volume = 1294.256 Å³
Rh (atom 32 and its equivalents): n₀ = 7.7760, χ₀ = -0.2852 eV⁻¹, χ = -0.1338 eV⁻¹, U = 3.968 eV
Rh (atom 33 and its equivalents): n₀ = 7.7945, χ₀ = -0.2844 eV⁻¹, χ = -0.1331 eV⁻¹, U = 3.998 eV

Our DFT code, linear response in r²SCAN+U, polymorph S7, in the lowest state of the search below, with U in = Rh 3.98 eV, cell repeated 1×1×1
Crystal: 44 atoms, lattice volume = 1294.256 Å³
Rh (atom 32 and its equivalents): n₀ = 7.7762, χ₀ = -0.2852 eV⁻¹, χ = -0.1338 eV⁻¹, U = 3.969 eV
Rh (atom 33 and its equivalents): n₀ = 7.7946, χ₀ = -0.2845 eV⁻¹, χ = -0.1331 eV⁻¹, U = 3.995 eV

U by element, polymorph S7. The U used comes from the state before the last search, as the mean over that element's sites, and the last column is how far it moves when recalculated in that search's lowest state
element  U used (eV)  from             change (eV)
Rh       3.98         linear response  0.0

Occupation-matrix control in r²SCAN+U, polymorph S7, Rh with 6 electrons: 9 of 9 starts converged (the shell has 5 high-spin fillings), and the lowest 9 are listed
start                         above lowest (eV an ion)  gap (eV)  moments (μB)
↑ xz yz x2-y2 xy, ↓ xz xy     0.0000                    2.78      Rh |m| 0.00 to 0.00
↑ xz yz xy, ↓ xz yz xy        0.0000                    2.78      Rh |m| 0.00 to 0.00
↑ xz yz x2-y2, ↓ xz yz x2-y2  0.0000                    2.78      Rh |m| 0.00 to 0.00
↑ z2 xz yz x2-y2 xy, ↓ x2-y2  1.1275                    0.49      Rh |m| 0.01 to 1.47
↑ xz yz x2-y2 xy, ↓ xz yz     1.5315                    0.31      Rh |m| 1.44 to 1.45
↑ z2 xz yz x2-y2 xy, ↓ z2     2.7491                    0.38      Cl |m| 0.01 to 0.23 Rh |m| 2.47 to 2.49
↑ z2 xz yz x2-y2 xy, ↓ xy     2.7492                    0.37      Cl |m| 0.01 to 0.24 Rh |m| 2.47 to 2.50
↑ z2 xz yz x2-y2 xy, ↓ xz     2.8170                    0.31      Cl |m| 0.01 to 0.18 Rh |m| 2.48 to 2.50
↑ z2 xz yz x2-y2 xy, ↓ yz     2.8171                    0.36      Cl |m| 0.01 to 0.18 Rh |m| 2.47 to 2.50

Our DFT code, U-ramping in r²SCAN+U, polymorph S7 (some columns)
ramp step   1: up U = 0.0000 eV  F+E_penalty+E_count = -115793.95130798 eV  (n_scf = 24, accepted)
ramp step   2: up U = 0.2500 eV  F+E_penalty+E_count = -115793.42770777 eV  (n_scf = 8, accepted)
ramp step   3: up U = 0.5000 eV  F+E_penalty+E_count = -115792.90469796 eV  (n_scf = 8, accepted)
ramp step   4: up U = 1.0000 eV  F+E_penalty+E_count = -115791.86039151 eV  (n_scf = 9, accepted)
ramp step   5: up U = 1.5000 eV  F+E_penalty+E_count = -115790.81828195 eV  (n_scf = 9, accepted)
ramp step   6: up U = 2.2500 eV  F+E_penalty+E_count = -115789.25903621 eV  (n_scf = 9, accepted)
ramp step   7: up U = 3.0000 eV  F+E_penalty+E_count = -115787.70425972 eV  (n_scf = 9, accepted)
ramp step   8: up U = 3.7500 eV  F+E_penalty+E_count = -115786.15373486 eV  (n_scf = 9, accepted)
ramp step   9: up U = 3.9800 eV  F+E_penalty+E_count = -115785.67906442 eV  (n_scf = 7, accepted)

The routes to the ground state at that U, polymorph S7. Each is named for its start, which the run is free to leave. The fillings tried have the nominal charge's count of electrons, or one within an electron of it. Where none of them beat the state that the search began with, an element's lowest filling is that state's
route                          E (eV)         gap (eV)  moments (μB)
lowest of all                  -115785.67906  2.783     Rh +0.00,+0.00,+0.00,+0.00
each element's lowest filling  -115785.67906  2.783     Rh +0.00,+0.00,+0.00,+0.00
Our code's search              -115785.67906  2.783     Rh +0.00,+0.00,+0.00,+0.00
U-ramping                      -115785.67906  2.783     Rh +0.00,+0.00,+0.00,+0.00

Unlike fillings after relaxation of the cell and atoms in r²SCAN+U+D4, polymorph S7
state      atoms  volume (Å³ an atom)  space group  E (eV)         gap (eV)  moments (μB)
filling 1  44     30.183               C2/m         -115788.84236  2.791     Rh +0.00,+0.00,+0.00,+0.00
filling 2  44     30.5                 P1           -115785.43709  1.137     Cl |m| 0.00 to 0.13 Rh +1.51,+1.52,+1.51,+0.01

The same in HSE06+D4, polymorph S7
state      E (eV)         gap (eV)  moments (μB)
filling 1  -115542.618    3.328     Rh +0.00,+0.00,+0.00,+0.00
filling 2  -115538.30705  0.992     Cl |m| 0.00 to 0.14 Rh +1.38,+1.37,+1.38,+0.00

The lowest order after its own relaxation in r²SCAN+U+D4, polymorph S7
state         atoms  volume (Å³ an atom)  space group  E (eV)         gap (eV)  moments (μB)
lowest order  44     30.183               C2/m         -115788.84236  2.791     Rh +0.00,+0.00,+0.00,+0.00

Our DFT code, high-frequency dielectric tensor by linear response in HSE06, polymorph S7, and the hybrid's share of exact exchange
  2.912   -0.005   -0.007
 -0.005    2.811   -0.002
 -0.007   -0.002    2.904
3 / trace = 3 / 8.628 = 0.348
Our DFT code warned that the k-mesh looks too coarse for this response.

On the structure relaxed in r2SCAN+EpsX+D4, polymorph S7 (44 atoms, C2/m, 29.672 Å³ an atom). The gaps are between the points of a coarse k-mesh, and so are upper limits
method and order              E (eV)         gap (eV)  net moment (μB)  moments (μB)
r2SCAN+EpsX+D4, lowest order  -115787.93733  5.392     0.0              Rh +0.00,+0.00,+0.00,+0.00
HSE06+D4, lowest order        -115542.58634  3.418     0.0              Rh +0.00,+0.00,+0.00,+0.00
